# More states and competing phases in DFT: KRb4Mg9Au4H27

DFT here is VASP in r²SCAN+rVV10.

RbH2Au, as DFT relaxed it:
I4/mcm; a 6.324, b 6.324, c 7.445, α 90.0, β 90.0, γ 90.0
Rb 4a 0.000 0.000 0.750
H 8h 0.684 0.184 0.000
Au 4d 0.500 0.000 0.000
Rb has 8 H at 2.97 Å; Au has 2 H at 1.65 Å.

The relaxation of RbH2Au on the coarser k-mesh, printed by the script:
step   energy/eV  volume/Å³  force/(eV/Å)  pressure/GPa  cycles
   1  -146.59867    149.181        0.0182        -0.039      11
   2  -146.59584    146.216        0.0211         0.357      12
   3  -146.59871    148.867        0.0001        -0.039      13

VASP's OSZICAR for RbH2Au, on the final 5×5×5 k-mesh:
       N       E                     dE             d eps       ncg     rms          rms(c)
DAV:   1    -0.146601455324E+03   -0.14660E+03   -0.17165E+00  2624   0.188E+01    0.195E+01
DAV:   2    -0.146605050683E+03   -0.35954E-02   -0.17392E-01  2936   0.375E+00    0.161E+01
DAV:   3    -0.146621430376E+03   -0.16380E-01   -0.21865E-01  2912   0.266E+00    0.411E+01
DAV:   4    -0.146595387974E+03    0.26042E-01   -0.16490E-01  2720   0.203E+00    0.318E+00
DAV:   5    -0.146598237249E+03   -0.28493E-02   -0.23304E-02  3040   0.639E-01    0.575E-01
DAV:   6    -0.146598726270E+03   -0.48902E-03   -0.49582E-03  2816   0.288E-01    0.162E+00
DAV:   7    -0.146598746548E+03   -0.20278E-04   -0.66737E-04  2680   0.105E-01    0.140E+00
DAV:   8    -0.146598716013E+03    0.30535E-04   -0.12069E-04  2496   0.471E-02    0.581E-01
DAV:   9    -0.146598716269E+03   -0.25687E-06   -0.42659E-05  2624   0.258E-02    0.328E-02
DAV:  10    -0.146598714784E+03    0.14855E-05   -0.74593E-06  1928   0.163E-02
   1 F= -.14659871E+03 E0= -.14659871E+03  d E =-.117390E-19

RbH3Au, as DFT relaxed it:
I4/mmm; a 6.013, b 6.013, c 8.609, α 90.0, β 90.0, γ 90.0
Rb 4d 0.000 0.500 0.750
H 8h 0.194 0.194 0.000
H 4e 0.500 0.500 0.808
Au 2a 0.000 0.000 0.000
Au 2b 0.500 0.500 0.000
Rb has 12 H at 3.05–3.06 Å; Au has 2 or 4 H at 1.65 Å.

The relaxation of RbH3Au on the coarser k-mesh, printed by the script:
step   energy/eV  volume/Å³  force/(eV/Å)  pressure/GPa  cycles
   1  -153.42368     154.83        0.0548        -0.097      12
   2  -153.42206    157.947         0.054        -0.486      12
   3  -153.42618    155.629        0.0063        -0.132      10

VASP's OSZICAR for RbH3Au, on the final 5×5×6 k-mesh:
       N       E                     dE             d eps       ncg     rms          rms(c)
DAV:   1    -0.153439884089E+03   -0.15344E+03   -0.18999E+00  7648   0.198E+01    0.263E+01
DAV:   2    -0.153434794054E+03    0.50900E-02   -0.21290E-01  7896   0.498E+00    0.188E+01
DAV:   3    -0.153438928883E+03   -0.41348E-02   -0.15452E-01  8080   0.272E+00    0.243E+01
DAV:   4    -0.153425763067E+03    0.13166E-01   -0.70124E-02  7664   0.168E+00    0.277E+00
DAV:   5    -0.153427563341E+03   -0.18003E-02   -0.17627E-02  8712   0.551E-01    0.733E-01
DAV:   6    -0.153427876725E+03   -0.31338E-03   -0.24788E-03  7592   0.231E-01    0.628E-01
DAV:   7    -0.153427912307E+03   -0.35582E-04   -0.36615E-04  7816   0.824E-02    0.651E-01
DAV:   8    -0.153427912312E+03   -0.49185E-08   -0.80767E-05  6272   0.403E-02    0.165E-02
DAV:   9    -0.153427912403E+03   -0.90538E-07   -0.94337E-06  4304   0.231E-02
   1 F= -.15342791E+03 E0= -.15342791E+03  d E =-.156592E-13

MgH2, as DFT relaxed it:
P42/mnm; a 4.466, b 4.466, c 2.989, α 90.0, β 90.0, γ 90.0
Mg 2a 0.500 0.500 0.500
H 4f 0.695 0.695 0.000
Mg has 6 H at 1.92–1.94 Å.

The relaxation of MgH2 on the coarser k-mesh, printed by the script:
step  energy/eV  volume/Å³  force/(eV/Å)  pressure/GPa  cycles
   1  -23.37208     59.973        0.0107        -0.448       7
   2  -23.37034     58.781        0.0108         0.624       7
   3  -23.37262     59.628        0.0008        -0.112       9

VASP's OSZICAR for MgH2, on the final 8×5×5 k-mesh:
       N       E                     dE             d eps       ncg     rms          rms(c)
DAV:   1    -0.233741164002E+02   -0.23374E+02   -0.54738E-01  2320   0.167E+00    0.322E-01
DAV:   2    -0.233742523141E+02   -0.13591E-03   -0.73587E-03  2656   0.276E-01    0.192E-01
DAV:   3    -0.233731266667E+02    0.11256E-02   -0.29807E-03  2336   0.126E-01    0.459E-02
DAV:   4    -0.233731312136E+02   -0.45469E-05   -0.93484E-05  2688   0.277E-02    0.314E-02
DAV:   5    -0.233731308373E+02    0.37635E-06   -0.17824E-05  2416   0.110E-02
   1 F= -.23373131E+02 E0= -.23373131E+02  d E =-.158172E-28

MgAu3, as DFT relaxed it:
Cmcm; a 5.775, b 19.922, c 9.431, α 90.0, β 90.0, γ 90.0
Mg 8f 0.500 0.624 0.501
Mg 4c 0.500 0.960 0.750
Mg 4c 0.000 0.707 0.750
Au 8e 0.252 0.000 0.000
Au 8f 0.500 0.874 0.998
Au 8g 0.748 0.666 0.250
Au 8g 0.250 0.916 0.250
Au 8d 0.250 0.750 0.500
Au 4c 0.500 0.709 0.750
Au 4c 0.000 0.956 0.750
Mg has 12 neighbours at 2.85–2.90 Å; Au has 12 neighbours at 2.83–2.93 Å.

The relaxation of MgAu3 on the coarser k-mesh, printed by the script:
step    energy/eV  volume/Å³  force/(eV/Å)  pressure/GPa  cycles
   1  -1230.82362    563.046        0.0671         -4.35       9
   2  -1231.10967    547.601        0.0247        -1.097      12
   3  -1231.12685    542.536         0.014         0.154      12
   4  -1231.12707    543.102        0.0201         0.147      12
   5   -1231.0738     547.52        0.1468        -0.988      13
   6  -1231.12579    543.698        0.0121        -0.144      13
   7  -1231.12644    543.348        0.0137        -0.326      14
   8  -1231.10179    537.758        0.0345          1.38      12
   9  -1231.12675    542.293        0.0075          0.19      12
  10  -1231.12697    542.688         0.009          0.46      12
  11  -1230.92412    558.382         0.105        -3.437      14
  12  -1231.12543    544.228        0.0132        -0.256      12
  13  -1231.12665    543.611        0.0074        -0.156      17
  14  -1231.12699    542.484        0.0042         0.038      13

VASP's OSZICAR for MgAu3, on the final 6×4×4 k-mesh:
       N       E                     dE             d eps       ncg     rms          rms(c)
DAV:   1    -0.123143851602E+04   -0.12314E+04   -0.10447E+01 29756   0.199E+01    0.182E+01
DAV:   2    -0.123131276942E+04    0.12575E+00   -0.65056E-01 39080   0.595E+00    0.124E+01
DAV:   3    -0.123131724486E+04   -0.44754E-02   -0.22603E-01 36704   0.221E+00    0.107E+00
DAV:   4    -0.123130348059E+04    0.13764E-01   -0.50679E-02 37128   0.168E+00    0.326E-01
DAV:   5    -0.123130412313E+04   -0.64254E-03   -0.35604E-03 38544   0.385E-01    0.129E-01
DAV:   6    -0.123130421262E+04   -0.89487E-04   -0.16742E-04 31344   0.102E-01    0.547E-02
DAV:   7    -0.123130425598E+04   -0.43362E-04   -0.21620E-05 16192   0.357E-02    0.113E-02
DAV:   8    -0.123130426034E+04   -0.43580E-05   -0.96068E-06 13232   0.305E-02
   1 F= -.12313043E+04 E0= -.12312811E+04  d E =-.463983E-01

K4Mg3H10, as DFT relaxed it:
I4/mmm; a 3.977, b 3.977, c 29.289, α 90.0, β 90.0, γ 90.0
K 4e 0.000 0.000 0.568
K 4e 0.500 0.500 0.798
Mg 4e 0.500 0.500 0.636
Mg 2a 0.000 0.000 0.000
H 8g 0.500 0.000 0.635
H 4e 0.500 0.500 0.568
H 4e 0.500 0.500 0.704
H 4c 0.000 0.500 0.000
K has 9 or 12 H at 2.77–2.81 Å; Mg has 6 H at 1.99 Å.

The relaxation of K4Mg3H10 on the coarser k-mesh, printed by the script:
step  energy/eV  volume/Å³  force/(eV/Å)  pressure/GPa  cycles
   1  -85.24577    235.823        0.1016        -0.505       7
   2  -85.25177    231.138        0.1033         0.091      12
   3  -85.25484    231.609        0.0052         -0.04       9

VASP's OSZICAR for K4Mg3H10, on the final 6×6×2 k-mesh:
       N       E                     dE             d eps       ncg     rms          rms(c)
DAV:   1    -0.852556862683E+02   -0.85256E+02   -0.16466E+00  2384   0.727E+00    0.150E+00
DAV:   2    -0.852593963835E+02   -0.37101E-02   -0.13531E-01  3520   0.231E+00    0.683E-01
DAV:   3    -0.852562653462E+02    0.31310E-02   -0.65601E-03  3408   0.498E-01    0.402E-01
DAV:   4    -0.852550391490E+02    0.12262E-02   -0.43808E-03  3264   0.396E-01    0.194E-01
DAV:   5    -0.852552090083E+02   -0.16986E-03   -0.25730E-03  3144   0.233E-01    0.114E-01
DAV:   6    -0.852552131802E+02   -0.41719E-05   -0.21271E-04  3176   0.613E-02    0.970E-02
DAV:   7    -0.852552113270E+02    0.18531E-05   -0.21626E-05  2528   0.214E-02
   1 F= -.85255211E+02 E0= -.85255211E+02  d E =-.428060E-29

Rb3Mg2H7, as DFT relaxed it:
I4/mmm; a 4.100, b 4.100, c 22.178, α 90.0, β 90.0, γ 90.0
Rb 4e 0.500 0.500 0.816
Rb 2b 0.500 0.500 0.000
Mg 4e 0.500 0.500 0.592
H 2a 0.000 0.000 0.000
H 8g 0.000 0.500 0.908
H 4e 0.500 0.500 0.681
Rb has 9 or 12 H at 2.89–3.00 Å; Mg has 6 H at 1.98–2.05 Å.

The relaxation of Rb3Mg2H7 on the coarser k-mesh, printed by the script:
step  energy/eV  volume/Å³  force/(eV/Å)  pressure/GPa  cycles
   1  -83.75001    189.895        0.0588        -0.512      10
   2  -83.75485    186.121        0.0603        -0.035      11
   3   -83.7571    186.367         0.005        -0.021      13

VASP's OSZICAR for Rb3Mg2H7, on the final 6×6×2 k-mesh:
       N       E                     dE             d eps       ncg     rms          rms(c)
DAV:   1    -0.837571403716E+02   -0.83757E+02   -0.96503E-06  2084   0.114E-02    0.393E-02
DAV:   2    -0.837571403775E+02   -0.58776E-08   -0.32688E-07   988   0.249E-03    0.359E-02
DAV:   3    -0.837571402296E+02    0.14790E-06   -0.33421E-07   984   0.265E-03    0.155E-02
DAV:   4    -0.837571402009E+02    0.28716E-07   -0.20223E-07   960   0.185E-03    0.151E-03
DAV:   5    -0.837571402102E+02   -0.93405E-08   -0.16023E-07   948   0.187E-03
   1 F= -.83757140E+02 E0= -.83757140E+02  d E =-.135270E-15

Rb2MgH4, as DFT relaxed it:
I4/mmm; a 4.119, b 4.119, c 14.019, α 90.0, β 90.0, γ 90.0
Rb 4e 0.500 0.500 0.855
Mg 2a 0.000 0.000 0.000
H 4c 0.000 0.500 0.000
H 4e 0.500 0.500 0.641
Rb has 9 H at 2.90–2.99 Å; Mg has 6 H at 1.98–2.06 Å.

The relaxation of Rb2MgH4 on the coarser k-mesh, printed by the script:
step  energy/eV  volume/Å³  force/(eV/Å)  pressure/GPa  cycles
   1  -51.85761    119.514        0.0394         -0.11      14
   2  -51.85573    117.139        0.0424          0.35       9
   3  -51.85856    118.951        0.0018        -0.041      23

VASP's OSZICAR for Rb2MgH4, on the final 6×6×4 k-mesh:
       N       E                     dE             d eps       ncg     rms          rms(c)
DAV:   1    -0.518600421932E+02   -0.51860E+02   -0.67631E-01  2532   0.471E+00    0.393E+00
DAV:   2    -0.518604799960E+02   -0.43780E-03   -0.51440E-02  3728   0.893E-01    0.162E+00
DAV:   3    -0.518586260189E+02    0.18540E-02   -0.97008E-03  3616   0.464E-01    0.311E+00
DAV:   4    -0.518594477589E+02   -0.82174E-03   -0.41389E-03  3692   0.299E-01    0.135E+00
DAV:   5    -0.518588090805E+02    0.63868E-03   -0.19475E-03  2740   0.242E-01    0.172E+00
DAV:   6    -0.518587396401E+02    0.69440E-04   -0.72137E-04  3744   0.105E-01    0.103E-01
DAV:   7    -0.518587458396E+02   -0.61995E-05   -0.11357E-05  2828   0.143E-02    0.103E-01
DAV:   8    -0.518587434967E+02    0.23429E-05   -0.52779E-06  3164   0.152E-02    0.472E-02
DAV:   9    -0.518587435234E+02   -0.26690E-07   -0.28523E-07  1408   0.275E-03
   1 F= -.51858744E+02 E0= -.51858744E+02  d E =-.804427E-19

Rb2Mg3H8, as DFT relaxed it:
C2/m; a 12.923, b 6.233, c 5.225, α 90.0, β 109.3, γ 90.0
Rb 4i 0.780 0.500 0.334
Mg 2c 0.000 0.000 0.500
Mg 4g 0.000 0.742 0.000
H 4i 0.598 0.000 0.995
H 4i 0.585 0.500 0.904
H 8j 0.919 0.210 0.624
Rb has 6 H at 2.64–2.95 Å; Mg has 6 H at 1.92–2.10 Å.

The relaxation of Rb2Mg3H8 on the coarser k-mesh, printed by the script:
step  energy/eV  volume/Å³  force/(eV/Å)  pressure/GPa  cycles
   1  -75.04037    200.672        0.0794         -0.43       8
   2  -75.04035    196.684        0.0815         0.108       9
   3  -75.04743    198.568        0.0128        -0.052      11

VASP's OSZICAR for Rb2Mg3H8, on the final 5×4×4 k-mesh:
       N       E                     dE             d eps       ncg     rms          rms(c)
DAV:   1    -0.750459932109E+02   -0.75046E+02   -0.99286E-01  2404   0.480E+00    0.105E+01
DAV:   2    -0.750474289811E+02   -0.14358E-02   -0.66221E-02  3372   0.912E-01    0.551E+00
DAV:   3    -0.750475343313E+02   -0.10535E-03   -0.13676E-03  2820   0.142E-01    0.369E+00
DAV:   4    -0.750477612662E+02   -0.22693E-03   -0.39113E-03  2792   0.291E-01    0.148E+00
DAV:   5    -0.750476962063E+02    0.65060E-04   -0.40980E-04  2644   0.777E-02    0.850E-02
DAV:   6    -0.750476993345E+02   -0.31282E-05   -0.28343E-05  2960   0.183E-02
   1 F= -.75047699E+02 E0= -.75047699E+02  d E =-.592859E-18

Further known sources of error: the mesh of k-points or wave vectors.
